# A search under pressure: Al5N3P2O12

DFT here is VASP in r²SCAN+rVV10.

P1 at 20 GPa, as DFT relaxed it:
Cc; a 11.938, b 7.311, c 9.323, α 90.0, β 112.8, γ 90.0
Al 4a 0.101 0.941 0.114
Al 4a 0.370 0.200 0.873
Al 4a 0.363 0.032 0.603
Al 4a 0.637 0.059 0.130
Al 4a 0.868 0.997 0.618
P 4a 0.584 0.243 0.814
P 4a 0.655 0.257 0.429
N 4a 0.369 0.271 0.374
N 4a 0.383 0.280 0.261
N 4a 0.352 0.264 0.491
O 4a 0.541 0.432 0.744
O 4a 0.471 0.128 0.778
O 4a 0.661 0.146 0.748
O 4a 0.265 0.037 0.709
O 4a 0.800 0.882 0.729
O 4a 0.603 0.234 0.253
O 4a 0.474 0.035 0.030
O 4a 0.633 0.265 0.990
O 4a 0.698 0.932 0.000
O 4a 0.269 0.871 0.465
O 4a 0.438 0.615 0.513
O 4a 0.578 0.353 0.497
Al has 4 or 6 O at 1.75–2.00 Å; N has 8 P/O at 2.37–3.25 Å (unbonded contacts, and nearby Al is not counted); N–N contacts of 1.14–1.18 Å; P–O contacts of 1.47–1.53 Å.

VASP's OSZICAR for P1 at 20 GPa, and the stress from its OUTCAR, to which the script adds a correction for the finite basis (the Pulay stress):
       N       E                     dE             d eps       ncg     rms          rms(c)
DAV:   1    -0.399990636966E+03   -0.39999E+03   -0.88356E+00  7816   0.176E+01    0.499E+00
DAV:   2    -0.399983051143E+03    0.75858E-02   -0.36255E-01  8704   0.351E+00    0.442E+00
DAV:   3    -0.399982031141E+03    0.10200E-02   -0.12721E-01  8816   0.139E+00    0.929E-01
DAV:   4    -0.399977083445E+03    0.49477E-02   -0.21330E-02  8488   0.101E+00    0.431E-01
DAV:   5    -0.399977251791E+03   -0.16835E-03   -0.22291E-03  8336   0.208E-01    0.122E-01
DAV:   6    -0.399977195519E+03    0.56272E-04   -0.21603E-04  8744   0.115E-01    0.705E-02
DAV:   7    -0.399977202834E+03   -0.73153E-05   -0.75608E-05  7656   0.494E-02
   1 F= -.39997720E+03 E0= -.39997720E+03  d E =-.158498E-16
  in kB     197.40910   197.35314   197.46473     0.00000     0.00000    -0.08598
  external pressure =      197.41 kB  Pullay stress =        0.00 kB

P2 at 20 GPa, as DFT relaxed it:
P1; a 5.870, b 5.893, c 6.082, α 71.4, β 74.1, γ 75.0
Al 0.651 0.304 0.586
Al 0.564 0.941 0.998
Al 0.098 0.435 0.496
Al 0.227 0.419 0.934
Al 0.746 0.881 0.432
P 0.091 0.957 0.891
P 0.693 0.413 0.062
N 0.259 0.879 0.403
N 0.438 0.947 0.351
N 0.085 0.811 0.429
O 0.576 0.291 0.935
O 0.921 0.477 0.895
O 0.778 0.563 0.505
O 0.653 0.977 0.695
O 0.339 0.406 0.624
O 0.237 0.067 0.992
O 0.530 0.635 0.121
O 0.737 0.226 0.296
O 0.183 0.385 0.228
O 0.008 0.146 0.677
O 0.861 0.895 0.081
O 0.249 0.737 0.826
Al has 4 to 6 O at 1.66–2.04 Å; N has 7 to 14 P/O at 2.41–3.86 Å (unbonded contacts, and nearby Al is not counted); N–N contacts of 1.14–1.15 Å; P–O contacts of 1.48–1.58 Å.

VASP's OSZICAR for P2 at 20 GPa, and the stress from its OUTCAR, to which the script adds a correction for the finite basis (the Pulay stress):
       N       E                     dE             d eps       ncg     rms          rms(c)
DAV:   1    -0.200092216448E+03   -0.20009E+03   -0.44523E+00  8648   0.175E+01    0.368E+00
DAV:   2    -0.200087183526E+03    0.50329E-02   -0.18619E-01  9696   0.379E+00    0.325E+00
DAV:   3    -0.200085323672E+03    0.18599E-02   -0.48372E-02  9856   0.123E+00    0.999E-01
DAV:   4    -0.200084022224E+03    0.13014E-02   -0.61449E-03  9528   0.863E-01    0.320E-01
DAV:   5    -0.200084026049E+03   -0.38250E-05   -0.73546E-04  9184   0.171E-01    0.607E-02
DAV:   6    -0.200084009226E+03    0.16823E-04   -0.10538E-04  9952   0.116E-01    0.385E-02
DAV:   7    -0.200084009970E+03   -0.74398E-06   -0.19647E-05  6312   0.297E-02
   1 F= -.20008401E+03 E0= -.20008401E+03  d E =-.468586E-27
  in kB     196.96290   196.90505   196.96821     0.02769    -0.00452    -0.02470
  external pressure =      196.95 kB  Pullay stress =        0.00 kB

P3 at 20 GPa, as DFT relaxed it:
P1; a 5.916, b 5.980, c 6.096, α 72.4, β 72.8, γ 72.6
Al 0.716 0.327 0.401
Al 0.236 0.260 0.088
Al 0.549 0.916 0.461
Al 0.582 0.764 0.091
Al 0.125 0.253 0.604
P 0.027 0.897 0.109
P 0.617 0.476 0.845
N 0.127 0.746 0.605
N 0.067 0.580 0.617
N 0.194 0.914 0.595
O 0.687 0.430 0.080
O 0.483 0.048 0.159
O 0.450 0.207 0.528
O 0.034 0.336 0.328
O 0.601 0.635 0.396
O 0.898 0.795 0.000
O 0.361 0.467 0.866
O 0.782 0.288 0.710
O 0.615 0.751 0.762
O 0.855 0.987 0.329
O 0.106 0.133 0.938
O 0.261 0.732 0.162
Al has 4 to 7 P/O at 1.68–2.53 Å; N has 4 or 9 P/O at 2.36–3.57 Å (unbonded contacts, and nearby Al is not counted); N–N contacts of 1.13–1.16 Å; P–O contacts of 1.49–1.59 Å.

VASP's OSZICAR for P3 at 20 GPa, and the stress from its OUTCAR, to which the script adds a correction for the finite basis (the Pulay stress):
       N       E                     dE             d eps       ncg     rms          rms(c)
DAV:   1    -0.200080410236E+03   -0.20008E+03   -0.43313E+00  8640   0.172E+01    0.371E+00
DAV:   2    -0.200074849352E+03    0.55609E-02   -0.18017E-01  9584   0.330E+00    0.324E+00
DAV:   3    -0.200073923622E+03    0.92573E-03   -0.61000E-02  9856   0.132E+00    0.660E-01
DAV:   4    -0.200071586500E+03    0.23371E-02   -0.11148E-02  9504   0.970E-01    0.430E-01
DAV:   5    -0.200071616817E+03   -0.30316E-04   -0.10579E-03  8800   0.192E-01    0.779E-02
DAV:   6    -0.200071584643E+03    0.32173E-04   -0.15446E-04 10032   0.131E-01    0.618E-02
DAV:   7    -0.200071582335E+03    0.23087E-05   -0.30035E-05  7224   0.366E-02
   1 F= -.20007158E+03 E0= -.20007158E+03  d E =-.143173E-22
  in kB     196.01731   196.17510   195.97252     0.22665    -0.23799    -0.19515
  external pressure =      196.05 kB  Pullay stress =        0.00 kB

N at 20 GPa, as DFT relaxed it:
R-3c; a 7.389, b 7.389, c 10.403, α 90.0, β 90.0, γ 120.0
N 36f 0.129 0.730 0.952
N 12c 0.333 0.667 0.114
N has 1 neighbours at 1.09 Å.

VASP's OSZICAR for N at 20 GPa, and the stress from its OUTCAR, to which the script adds a correction for the finite basis (the Pulay stress):
       N       E                     dE             d eps       ncg     rms          rms(c)
DAV:   1    -0.139744669208E+03   -0.13974E+03   -0.28690E+00  4840   0.219E+01    0.122E+00
DAV:   2    -0.139743238155E+03    0.14311E-02   -0.97438E-02  5096   0.201E+00    0.670E-01
DAV:   3    -0.139742904235E+03    0.33392E-03   -0.88990E-03  6016   0.748E-01    0.157E-01
DAV:   4    -0.139743034224E+03   -0.12999E-03   -0.14965E-04  5784   0.101E-01    0.398E-02
DAV:   5    -0.139743039994E+03   -0.57695E-05   -0.55576E-05  5504   0.446E-02    0.597E-03
DAV:   6    -0.139743040264E+03   -0.26986E-06   -0.13482E-06  2432   0.134E-02
   1 F= -.13974304E+03 E0= -.13974304E+03  d E =-.582308E-12
  in kB     195.99837   195.99837   197.47869     0.00000    -0.00000    -0.00000
  external pressure =      196.49 kB  Pullay stress =        0.00 kB

AlPO4 at 20 GPa, as DFT relaxed it:
Cmcm; a 5.016, b 7.204, c 5.634, α 90.0, β 90.0, γ 90.0
Al 4b 0.500 0.000 0.000
P 4c 0.500 0.642 0.750
O 8g 0.749 0.016 0.750
O 8f 0.500 0.752 0.974
Al has 6 O at 1.79–1.89 Å; P–O contacts of 1.49–1.55 Å.

VASP's OSZICAR for AlPO4 at 20 GPa, and the stress from its OUTCAR, to which the script adds a correction for the finite basis (the Pulay stress):
       N       E                     dE             d eps       ncg     rms          rms(c)
DAV:   1    -0.110883650836E+03   -0.11088E+03   -0.25091E+00  5760   0.175E+01    0.237E+00
DAV:   2    -0.110879798657E+03    0.38522E-02   -0.92897E-02  6080   0.250E+00    0.190E+00
DAV:   3    -0.110879642928E+03    0.15573E-03   -0.36545E-02  6448   0.116E+00    0.313E-01
DAV:   4    -0.110878063553E+03    0.15794E-02   -0.54278E-03  6248   0.747E-01    0.250E-01
DAV:   5    -0.110878144270E+03   -0.80717E-04   -0.64605E-04  6384   0.181E-01    0.669E-02
DAV:   6    -0.110878120813E+03    0.23457E-04   -0.11277E-04  6464   0.118E-01    0.492E-02
DAV:   7    -0.110878121044E+03   -0.23129E-06   -0.79105E-06  4200   0.243E-02
   1 F= -.11087812E+03 E0= -.11087812E+03  d E =-.118770E-15
  in kB     197.21235   196.95772   195.86061     0.00000     0.00000     0.00000
  external pressure =      196.68 kB  Pullay stress =        0.00 kB

Al2O3 at 20 GPa, as DFT relaxed it:
R-3c; a 4.648, b 4.648, c 12.659, α 90.0, β 90.0, γ 120.0
Al 12c 0.000 0.000 0.148
O 18e 0.693 0.000 0.250
Al has 6 O at 1.81–1.92 Å.

VASP's OSZICAR for Al2O3 at 20 GPa, and the stress from its OUTCAR, to which the script adds a correction for the finite basis (the Pulay stress):
       N       E                     dE             d eps       ncg     rms          rms(c)
DAV:   1    -0.948032712671E+02   -0.94803E+02   -0.14971E+00  3384   0.106E+01    0.220E+00
DAV:   2    -0.947853243285E+02    0.17947E-01   -0.97708E-02  4336   0.322E+00    0.225E+00
DAV:   3    -0.947832894700E+02    0.20349E-02   -0.17128E-02  4336   0.963E-01    0.128E+00
DAV:   4    -0.947838435259E+02   -0.55406E-03   -0.33492E-03  4208   0.754E-01    0.531E-01
DAV:   5    -0.947833083176E+02    0.53521E-03   -0.10845E-03  4272   0.260E-01    0.649E-02
DAV:   6    -0.947832952425E+02    0.13075E-04   -0.13288E-04  4320   0.106E-01    0.512E-02
DAV:   7    -0.947832798870E+02    0.15356E-04   -0.16630E-06  2552   0.160E-02    0.969E-03
DAV:   8    -0.947832775384E+02    0.23486E-05   -0.61633E-07  2048   0.746E-03
   1 F= -.94783278E+02 E0= -.94783278E+02  d E =-.750626E-26
  in kB     197.47371   197.47371   197.18009     0.00000     0.00000    -0.00000
  external pressure =      197.38 kB  Pullay stress =        0.00 kB

P3N5 at 20 GPa, as DFT relaxed it:
Imm2; a 2.573, b 12.315, c 4.155, α 90.0, β 90.0, γ 90.0
P 4d 0.500 0.822 0.065
P 2a 0.000 0.000 0.661
N 4d 0.500 0.716 0.810
N 4d 0.000 0.896 0.903
N 2b 0.500 0.000 0.446
N has 2 or 3 P at 1.57–1.71 Å.

VASP's OSZICAR for P3N5 at 20 GPa, and the stress from its OUTCAR, to which the script adds a correction for the finite basis (the Pulay stress):
       N       E                     dE             d eps       ncg     rms          rms(c)
DAV:   1    -0.742829474105E+02   -0.74283E+02   -0.18559E+00 10608   0.158E+01    0.205E+00
DAV:   2    -0.742802244642E+02    0.27229E-02   -0.47447E-02  9492   0.185E+00    0.139E+00
DAV:   3    -0.742807218193E+02   -0.49736E-03   -0.24004E-02  9968   0.106E+00    0.192E-01
DAV:   4    -0.742798495106E+02    0.87231E-03   -0.39644E-03 11048   0.575E-01    0.158E-01
DAV:   5    -0.742798512552E+02   -0.17446E-05   -0.17141E-04  9272   0.102E-01    0.378E-02
DAV:   6    -0.742798517934E+02   -0.53822E-06   -0.38479E-05 11356   0.673E-02    0.285E-02
DAV:   7    -0.742798502802E+02    0.15132E-05   -0.19419E-06  6336   0.156E-02
   1 F= -.74279850E+02 E0= -.74279850E+02  d E =-.124802E-19
  in kB     195.60627   195.79384   195.23267    -0.00000     0.00000     0.00000
  external pressure =      195.54 kB  Pullay stress =        0.00 kB
